# A search under pressure: BaSrHgPbO4

DFT here is VASP in r²SCAN+rVV10.

S1 at 2.5 GPa, as DFT relaxed it:
Cm; a 13.304, b 3.779, c 6.082, α 90.0, β 107.9, γ 90.0
Ba 2a 0.139 0.500 0.961
Sr 2a 0.374 0.500 0.762
Hg 2a 0.377 0.000 0.274
Pb 2a 0.115 0.000 0.452
O 2a 0.456 0.000 0.609
O 2a 0.291 0.000 0.940
O 2a 0.037 0.000 0.086
O 2a 0.212 0.500 0.417
Ba has 6 O at 2.57–2.80 Å; Sr has 6 O at 2.44–2.59 Å; Hg has 2 O at 1.99–2.00 Å; Pb has 3 O at 2.15–2.33 Å.

VASP's OSZICAR for S1 at 2.5 GPa, and the stress from its OUTCAR, to which the script adds a correction for the finite basis (the Pulay stress):
       N       E                     dE             d eps       ncg     rms          rms(c)
DAV:   1    -0.190081970173E+03   -0.19008E+03   -0.20164E+00  8032   0.143E+01    0.170E+01
DAV:   2    -0.190005562143E+03    0.76408E-01   -0.31637E-01  8640   0.766E+00    0.983E+00
DAV:   3    -0.190000587793E+03    0.49743E-02   -0.85584E-02  8592   0.406E+00    0.585E-01
DAV:   4    -0.190000072792E+03    0.51500E-03   -0.12073E-02  8648   0.144E+00    0.454E-01
DAV:   5    -0.190000136940E+03   -0.64147E-04   -0.20963E-03  8608   0.410E-01    0.404E-01
DAV:   6    -0.190000231028E+03   -0.94088E-04   -0.59047E-04  9576   0.313E-01    0.131E-01
DAV:   7    -0.190000139532E+03    0.91496E-04   -0.23561E-04  8384   0.257E-01    0.730E-02
DAV:   8    -0.190000144455E+03   -0.49233E-05   -0.78645E-05  7576   0.636E-02    0.175E-02
DAV:   9    -0.190000144071E+03    0.38387E-06   -0.24853E-06  4616   0.234E-02
   1 F= -.19000014E+03 E0= -.19000014E+03  d E =-.800409E-51
  in kB      24.13031    24.03373    24.14844     0.00000     0.00000     0.03179
  external pressure =       24.10 kB  Pullay stress =        0.00 kB

S250 at 2.5 GPa, as DFT relaxed it:
P-1; a 6.308, b 7.199, c 7.355, α 61.2, β 74.6, γ 75.6
Ba 2i 0.499 0.748 0.755
Sr 1a 0.000 0.000 0.000
Sr 1g 0.000 0.500 0.500
Hg 1c 0.000 0.500 0.000
Hg 1b 0.000 0.000 0.500
Pb 2i 0.501 0.253 0.739
O 2i 0.185 0.109 0.607
O 2i 0.271 0.652 0.146
O 2i 0.702 0.427 0.387
O 2i 0.794 0.780 0.938
Ba has 6 O at 2.66–2.78 Å; Sr has 6 O at 2.50–2.61 Å; Hg has 2 O at 2.02–2.03 Å; Pb has 4 O at 2.21–2.55 Å.

VASP's OSZICAR for S250 at 2.5 GPa, and the stress from its OUTCAR, to which the script adds a correction for the finite basis (the Pulay stress):
       N       E                     dE             d eps       ncg     rms          rms(c)
DAV:   1    -0.380374424333E+03   -0.38037E+03   -0.57798E+00 12088   0.181E+01    0.220E+01
DAV:   2    -0.379818676031E+03    0.55575E+00   -0.19838E+00 12539   0.126E+01    0.106E+01
DAV:   3    -0.379830699279E+03   -0.12023E-01   -0.28463E-01 12800   0.427E+00    0.350E+00
DAV:   4    -0.379833022876E+03   -0.23236E-02   -0.38142E-02 13419   0.158E+00    0.562E-01
DAV:   5    -0.379832074292E+03    0.94858E-03   -0.51486E-03 12952   0.778E-01    0.498E-01
DAV:   6    -0.379832189815E+03   -0.11552E-03   -0.15627E-03 12555   0.288E-01    0.123E-01
DAV:   7    -0.379832162505E+03    0.27310E-04   -0.30071E-04 13128   0.172E-01    0.931E-02
DAV:   8    -0.379832165368E+03   -0.28636E-05   -0.43465E-05  9544   0.494E-02
   1 F= -.37983217E+03 E0= -.37983217E+03  d E =-.140935E-71
  in kB      23.37189    23.32300    23.39682    -0.03213     0.00068     0.00635
  external pressure =       23.36 kB  Pullay stress =        0.00 kB

S3 at 2.5 GPa, as DFT relaxed it:
Cm; a 38.010, b 3.778, c 6.081, α 90.0, β 90.2, γ 90.0
Ba 2a 0.892 0.000 0.584
Ba 2a 0.734 0.000 0.280
Ba 2a 0.559 0.000 0.250
Sr 2a 0.980 0.500 0.602
Sr 2a 0.813 0.000 0.934
Sr 2a 0.647 0.500 0.265
Hg 2a 0.980 0.000 0.091
Hg 2a 0.813 0.500 0.435
Hg 2a 0.647 0.000 0.766
Pb 2a 0.899 0.500 0.077
Pb 2a 0.727 0.500 0.788
Pb 2a 0.566 0.500 0.742
O 2a 0.867 0.000 0.176
O 2a 0.953 0.000 0.810
O 2a 0.926 0.500 0.390
O 2a 0.841 0.500 0.712
O 2a 0.701 0.500 0.476
O 2a 0.785 0.500 0.155
O 2a 0.760 0.000 0.689
O 2a 0.674 0.000 0.046
O 2a 0.534 0.000 0.842
O 2a 0.620 0.000 0.485
O 2a 0.592 0.500 0.055
O 2a 0.508 0.500 0.369
Ba has 6 O at 2.55–2.82 Å; Sr has 6 O at 2.43–2.58 Å; Hg has 2 O at 1.99–2.00 Å; Pb has 3 O at 2.14–2.35 Å.

VASP's OSZICAR for S3 at 2.5 GPa, and the stress from its OUTCAR, to which the script adds a correction for the finite basis (the Pulay stress):
       N       E                     dE             d eps       ncg     rms          rms(c)
DAV:   1    -0.571067841764E+03   -0.57107E+03   -0.12405E+01 12604   0.235E+01    0.228E+01
DAV:   2    -0.569906037907E+03    0.11618E+01   -0.44490E+00 12044   0.205E+01    0.108E+01
DAV:   3    -0.569965526192E+03   -0.59488E-01   -0.97765E-01 13252   0.512E+00    0.362E+00
DAV:   4    -0.569955917768E+03    0.96084E-02   -0.73843E-02 13252   0.231E+00    0.197E+00
DAV:   5    -0.569956692862E+03   -0.77509E-03   -0.11017E-02 13076   0.685E-01    0.702E-01
DAV:   6    -0.569956693330E+03   -0.46827E-06   -0.12927E-03 13556   0.279E-01    0.248E-01
DAV:   7    -0.569956668438E+03    0.24892E-04   -0.39721E-04 14012   0.127E-01    0.873E-02
DAV:   8    -0.569956670067E+03   -0.16287E-05   -0.57252E-05 10500   0.454E-02
   1 F= -.56995667E+03 E0= -.56995667E+03  d E =-.296264E-62
  in kB      24.03571    23.95682    23.79980     0.00000     0.00000     0.24718
  external pressure =       23.93 kB  Pullay stress =        0.00 kB

Hg at 2.5 GPa, as DFT relaxed it:
I4/mmm; a 3.967, b 3.967, c 2.895, α 90.0, β 90.0, γ 90.0
Hg 2a 0.000 0.000 0.000
Hg has 10 neighbours at 2.89–3.16 Å.

VASP's OSZICAR for Hg at 2.5 GPa, and the stress from its OUTCAR, to which the script adds a correction for the finite basis (the Pulay stress):
       N       E                     dE             d eps       ncg     rms          rms(c)
DAV:   1    -0.486708896959E+02   -0.48671E+02   -0.27670E-01 32321   0.923E+00    0.125E+00
DAV:   2    -0.486537465832E+02    0.17143E-01   -0.32096E-02 37349   0.318E+00    0.801E-01
DAV:   3    -0.486530707171E+02    0.67587E-03   -0.31119E-03 36917   0.637E-01    0.337E-01
DAV:   4    -0.486529077542E+02    0.16296E-03   -0.18577E-04 29499   0.237E-01    0.796E-02
DAV:   5    -0.486528845581E+02    0.23196E-04   -0.20117E-05 33026   0.477E-02    0.146E-02
DAV:   6    -0.486528861797E+02   -0.16216E-05   -0.10512E-06 29931   0.793E-03    0.649E-03
DAV:   7    -0.486528874153E+02   -0.12356E-05   -0.19492E-07 22951   0.429E-03    0.145E-03
DAV:   8    -0.486528875510E+02   -0.13567E-06   -0.11244E-08 18027   0.162E-03
   1 F= -.48652888E+02 E0= -.48652389E+02  d E =-.996643E-03
  in kB      22.71298    22.71298    23.14155     0.00000     0.00000    -0.00000
  external pressure =       22.86 kB  Pullay stress =        0.00 kB

Sr2PbO4 at 2.5 GPa, as DFT relaxed it:
Pbam; a 6.118, b 9.982, c 3.479, α 90.0, β 90.0, γ 90.0
Sr 4h 0.425 0.820 0.500
Pb 2a 0.500 0.500 0.000
O 4g 0.133 0.806 0.000
O 4h 0.274 0.552 0.500
Sr has 7 O at 2.49–2.83 Å; Pb has 6 O at 2.11–2.28 Å.

VASP's OSZICAR for Sr2PbO4 at 2.5 GPa, and the stress from its OUTCAR, to which the script adds a correction for the finite basis (the Pulay stress):
       N       E                     dE             d eps       ncg     rms          rms(c)
DAV:   1    -0.268100557734E+03   -0.26810E+03   -0.28345E+00  5848   0.135E+01    0.299E+01
DAV:   2    -0.268077091227E+03    0.23467E-01   -0.23201E-01  6776   0.438E+00    0.181E+01
DAV:   3    -0.268082054448E+03   -0.49632E-02   -0.12972E-01  6224   0.256E+00    0.291E+00
DAV:   4    -0.268076488068E+03    0.55664E-02   -0.59995E-02  6896   0.199E+00    0.330E+00
DAV:   5    -0.268075645407E+03    0.84266E-03   -0.10678E-02  6696   0.901E-01    0.102E+00
DAV:   6    -0.268075385514E+03    0.25989E-03   -0.11615E-03  7048   0.283E-01    0.778E-02
DAV:   7    -0.268075389989E+03   -0.44757E-05   -0.10508E-04  6656   0.675E-02    0.192E-02
DAV:   8    -0.268075390383E+03   -0.39359E-06   -0.48168E-06  3496   0.287E-02
   1 F= -.26807539E+03 E0= -.26807539E+03  d E =-.152261E-50
  in kB      23.81208    24.40574    24.31094    -0.00000     0.00000     0.00000
  external pressure =       24.18 kB  Pullay stress =        0.00 kB

Ba2PbO4 at 2.5 GPa, as DFT relaxed it:
I4/mmm; a 4.272, b 4.272, c 13.169, α 90.0, β 90.0, γ 90.0
Ba 4e 0.500 0.500 0.855
Pb 2a 0.000 0.000 0.000
O 4c 0.500 0.000 0.000
O 4e 0.000 0.000 0.837
Ba has 9 O at 2.53–3.03 Å; Pb has 6 O at 2.14–2.15 Å.

VASP's OSZICAR for Ba2PbO4 at 2.5 GPa, and the stress from its OUTCAR, to which the script adds a correction for the finite basis (the Pulay stress):
       N       E                     dE             d eps       ncg     rms          rms(c)
DAV:   1    -0.149309524553E+03   -0.14931E+03   -0.17339E+00  5176   0.141E+01    0.142E+00
DAV:   2    -0.149276838110E+03    0.32686E-01   -0.24806E-01  6304   0.729E+00    0.668E-01
DAV:   3    -0.149277183211E+03   -0.34510E-03   -0.27415E-02  5992   0.181E+00    0.398E-01
DAV:   4    -0.149277246721E+03   -0.63510E-04   -0.81874E-03  6488   0.865E-01    0.147E-01
DAV:   5    -0.149277087947E+03    0.15877E-03   -0.31828E-03  6664   0.662E-01    0.775E-02
DAV:   6    -0.149277036753E+03    0.51194E-04   -0.53943E-04  5960   0.260E-01    0.282E-02
DAV:   7    -0.149277035752E+03    0.10014E-05   -0.10942E-04  6432   0.100E-01    0.140E-02
DAV:   8    -0.149277037166E+03   -0.14146E-05   -0.73472E-06  4736   0.293E-02
   1 F= -.14927704E+03 E0= -.14927704E+03  d E =-.937887E-49
  in kB      24.42001    24.42001    24.36382     0.00000     0.00000    -0.00000
  external pressure =       24.40 kB  Pullay stress =        0.00 kB
